# A search for the easiest sulfiding for S17: YMnCNO3

Its self-consistent runs, the preliminary ones and those for corrections included. Energies and band edges depend on the cutoff and k-points, and different programs and functionals share no zero
| Program | Functional | Cutoff (eV) | Cell | Å³/atom | k-points | Energy (eV) | Pressure (GPa) | Largest force (eV/Å) |
| --- | --- | --- | --- | --- | --- | --- | --- | --- |
| VASP | r2scan+rvv10 (spin) | 500 | N4 | 22.291 | 15 | −36.05273 |  | 0.8849 |
| VASP | r2scan+rvv10 | 600 | N4 | 20.298 | 9 | −36.10098 | 0.019 | 0.0264 |
| VASP | r2scan+rvv10 | 600 | N4 | 20.020 | 9 | −36.10134 | 0.048 | 0.0305 |
| VASP | r2scan+rvv10 | 600 | N4 | 20.020 | 39 | −36.10165 | −0.016 | 0.0299 |
| VASP | r2scan+rvv10 (spin) | 500 | Y2Mn2O6 | 12.485 | 10 | −137.46508 |  | 0.0338 |
| VASP | r2scan+rvv10 (spin) | 600 | Y2Mn2O6 | 12.420 | 14 | −137.48269 | 0.006 | 0.0021 |
| VASP | r2scan+rvv10 (spin) | 500 | Y2Mn2O6 | 12.420 | 20 | −137.47040 |  | 0.0016 |
| VASP | r2scan+rvv10 (spin) | 500 | Y2Mn2O6 | 12.420 | 20 | −137.46937 |  | 0.0035 |
| VASP | r2scan+rvv10 (spin) | 500 | Y4Mn4O12 | 12.420 | 26 | −275.03192 |  | 0.0662 |
| VASP | r2scan+rvv10 (spin) | 600 | Y4Mn4O12 | 12.420 | 24 | −275.06579 | −1.036 | 0.0686 |
| VASP | r2scan+rvv10 (spin) | 500 | Mn16O24 | 10.415 | 4 | −453.12808 |  | 4.1524 |
| VASP | r2scan+rvv10 (spin) | 600 | Mn16O24 | 10.373 | 4 | −480.54114 | −0.032 | 0.0268 |
| VASP | r2scan+rvv10 (spin) | 500 | Mn16O24 | 10.373 | 7 | −478.94513 |  | 0.3859 |
| VASP | r2scan+rvv10 (spin) | 500 | Mn16O24 | 10.373 | 7 | −480.37060 |  | 0.0351 |
| VASP | r2scan+rvv10 (spin) | 500 | Mn16O24 | 10.373 | 14 | −479.34909 |  | 0.3764 |
| VASP | r2scan+rvv10 (spin) | 600 | Mn16O24 | 10.336 | 10 | −479.96024 | 0.020 | 0.0298 |
| VASP | r2scan+rvv10 (spin) | 600 | Mn16O24 | 10.373 | 11 | −480.52869 | −0.057 | 0.0256 |
| VASP | r2scan+rvv10 (spin) | 600 | Mn16O24 | 10.336 | 21 | −479.96026 | 0.036 | 0.0289 |
| VASP | r2scan+rvv10 (spin) | 500 | Y12C6O30 | 12.148 | 4 | −623.73055 |  | 0.2732 |
| VASP | r2scan+rvv10 | 600 | Y12C6O30 | 12.010 | 4 | −623.84258 | 0.033 | 0.0328 |
| VASP | r2scan+rvv10 | 600 | Y12C6O30 | 12.010 | 14 | −623.84400 | 0.036 | 0.0332 |
| VASP | r2scan+rvv10 (spin) | 500 | Y4C2N4O4 | 13.938 | 10 | −193.19170 |  | 0.2455 |
| VASP | r2scan+rvv10 | 600 | Y4C2N4O4 | 13.799 | 5 | −193.21413 | 0.102 | 0.0046 |
| VASP | r2scan+rvv10 | 600 | Y4C2N4O4 | 13.799 | 20 | −193.21730 | 0.094 | 0.0064 |
| VASP | r2scan+rvv10 | 600 | S1H2 | 650.000 | 1 | −14.82476 | −0.001 | 0.0001 |
| VASP | r2scan+rvv10 | 600 | S1H2 | 650.000 | 1 | −14.82476 | −0.001 | 0.0002 |
| VASP | r2scan+rvv10 | 600 | O1H2 | 650.000 | 1 | −15.06425 | −0.002 | 0.0013 |
| VASP | r2scan+rvv10 | 600 | O1H2 | 650.000 | 1 | −15.06427 | −0.002 | 0.0012 |
| VASP | r2scan+rvv10 (spin) | 500 | Mn1S1 | 21.856 | 10 | −25.88252 |  | 0.0000 |
| VASP | r2scan+rvv10 (spin) | 600 | Mn1S1 | 22.296 | 10 | −25.89630 | −0.123 | 0.0000 |
| VASP | r2scan+rvv10 (spin) | 600 | Mn1S1 | 22.296 | 45 | −25.90011 | 0.047 | 0.0000 |
| VASP | r2scan+rvv10 (spin) | 500 | Mn2S2 | 22.296 | 20 | −52.12881 |  | 0.0000 |
| VASP | r2scan+rvv10 (spin) | 500 | Mn1S1 | 22.296 | 16 | −25.88930 |  | 0.0000 |
| VASP | r2scan+rvv10 (spin) | 500 | Mn2S2 | 22.296 | 16 | −52.04869 |  | 0.2120 |
| VASP | r2scan+rvv10 (spin) | 500 | Mn4S4 | 22.296 | 15 | −104.27613 |  | 0.0000 |
| VASP | r2scan+rvv10 (spin) | 500 | Mn1S1 | 22.296 | 19 | −25.89015 |  | 0.0000 |
| VASP | r2scan+rvv10 (spin) | 600 | Mn4S4 | 20.926 | 5 | −104.41389 | −0.004 | 0.0000 |
| VASP | r2scan+rvv10 (spin) | 600 | Mn2S2 | 20.926 | 9 | −52.20522 | 0.123 | 0.0000 |
| VASP | r2scan+rvv10 (spin) | 600 | Mn4S4 | 20.926 | 21 | −104.43272 | 0.296 | 0.0000 |
| VASP | r2scan+rvv10 (spin) | 600 | Mn2S2 | 20.926 | 39 | −52.20700 | 0.371 | 0.0000 |
| VASP | r2scan+rvv10 (spin) | 500 | Y2C1N2O2 | 13.941 | 12 | −96.60263 |  | 0.2627 |
| VASP | r2scan+rvv10 | 600 | Y2C1N2O2 | 13.795 | 7 | −96.61913 | 0.109 | 0.0072 |
| VASP | r2scan+rvv10 | 600 | Y2C1N2O2 | 13.795 | 31 | −96.61739 | 0.107 | 0.0073 |
| VASP | r2scan+rvv10 (spin) | 500 | Y2S1O2 | 16.447 | 12 | −77.34283 |  | 0.0559 |
| VASP | r2scan+rvv10 | 600 | Y2S1O2 | 16.312 | 12 | −77.34453 | 0.078 | 0.0052 |
| VASP | r2scan+rvv10 | 600 | Y2S1O2 | 16.312 | 38 | −77.34572 | 0.069 | 0.0052 |
| VASP | r2scan+rvv10 (spin) | 500 | Mn2S2 | 22.017 | 10 | −51.80028 |  | 0.0044 |
| VASP | r2scan+rvv10 (spin) | 600 | Mn2S2 | 22.258 | 10 | −51.82304 | 0.011 | 0.0006 |
| VASP | r2scan+rvv10 (spin) | 600 | Mn2S2 | 22.258 | 40 | −51.82717 | 0.125 | 0.0022 |
| VASP | r2scan+rvv10 (spin) | 500 | Mn2S2 | 22.258 | 21 | −52.02392 |  | 0.2327 |
| VASP | r2scan+rvv10 (spin) | 500 | Mn2S2 | 22.258 | 21 | −51.80621 |  | 0.0053 |
| VASP | r2scan+rvv10 (spin) | 500 | Mn4S4 | 22.258 | 24 | −104.11151 |  | 0.1933 |
| VASP | r2scan+rvv10 (spin) | 500 | Mn4S4 | 22.258 | 24 | −104.25335 |  | 0.0502 |
| VASP | r2scan+rvv10 (spin) | 500 | Mn4S4 | 22.258 | 14 | −103.86032 |  | 0.2614 |
| VASP | r2scan+rvv10 (spin) | 500 | Mn8S8 | 22.258 | 18 | −208.52028 |  | 0.0322 |
| VASP | r2scan+rvv10 (spin) | 500 | Mn2S2 | 22.258 | 27 | −51.80704 |  | 0.0060 |
| VASP | r2scan+rvv10 (spin) | 500 | Mn4S4 | 22.258 | 25 | −104.18575 |  | 0.1906 |
| VASP | r2scan+rvv10 (spin) | 600 | Mn8S8 | 21.082 | 6 | −208.77789 | 0.016 | 0.0022 |
| VASP | r2scan+rvv10 (spin) | 600 | Mn8S8 | 21.082 | 20 | −208.79399 | 0.196 | 0.0076 |
| VASP | r2scan+rvv10 (spin) | 500 | Mn6O8 | 11.164 | 8 | −171.78657 |  | 0.0314 |
| VASP | r2scan+rvv10 (spin) | 600 | Mn6O8 | 11.203 | 8 | −171.84262 | −0.046 | 0.0088 |
| VASP | r2scan+rvv10 (spin) | 600 | Mn6O8 | 11.203 | 21 | −171.84262 | −0.049 | 0.0092 |
| VASP | r2scan+rvv10 (spin) | 500 | Mn6O8 | 11.203 | 12 | −172.09122 |  | 0.2442 |
| VASP | r2scan+rvv10 (spin) | 500 | Mn6O8 | 11.203 | 12 | −171.78898 |  | 0.0216 |
| VASP | r2scan+rvv10 (spin) | 500 | Mn6O8 | 11.203 | 12 | −172.17910 |  | 0.1269 |
| VASP | r2scan+rvv10 (spin) | 500 | Mn6O8 | 11.203 | 18 | −172.27445 |  | 0.2002 |
| VASP | r2scan+rvv10 (spin) | 600 | Mn6O8 | 11.008 | 8 | −172.36942 | 0.027 | 0.0119 |
| VASP | r2scan+rvv10 (spin) | 500 | Mn2C2N4 | 11.329 | 14 | −90.28684 |  | 0.1658 |
| VASP | r2scan+rvv10 (spin) | 600 | Mn2C2N4 | 11.425 | 14 | −90.33160 | −0.067 | 0.0007 |
| VASP | r2scan+rvv10 (spin) | 600 | Mn2C2N4 | 11.425 | 42 | −90.33407 | −0.075 | 0.0066 |
| VASP | r2scan+rvv10 (spin) | 500 | Mn2C2N4 | 11.425 | 16 | −90.51616 |  | 0.2350 |
| VASP | r2scan+rvv10 (spin) | 500 | Mn2C2N4 | 11.425 | 16 | −90.29184 |  | 0.0428 |
| VASP | r2scan+rvv10 (spin) | 500 | Mn4C4N8 | 11.425 | 22 | −180.76461 |  | 0.0428 |
| VASP | r2scan+rvv10 (spin) | 500 | Mn2C2N4 | 11.425 | 18 | −90.29085 |  | 0.0433 |
| VASP | r2scan+rvv10 (spin) | 500 | Mn4C4N8 | 11.425 | 22 | −180.99130 |  | 0.1613 |
| VASP | r2scan+rvv10 (spin) | 600 | Mn2C2N4 | 11.187 | 10 | −90.57082 | −0.209 | 0.0331 |
| VASP | r2scan+rvv10 (spin) | 600 | Mn2C2N4 | 11.187 | 36 | −90.57318 | −0.226 | 0.0349 |
